# Powder patterns and thermal motion: Tl4Bi3Sb13, polymorph F3

DFT here is VASP in r²SCAN+rVV10.

Tl4Bi3Sb13 is treated as an alloy, with no charges.

Conventional cell of ordering F3-1 at 300 K, from DFT's static cell and the learned potential's expansion by zero-point and thermal motion together
Polymorph F3 is an ensemble of orderings. Patterns were simulated for ordering F3-1 (P-1, 40 atoms) and ordering F3-354 (P1, 40 atoms), which stand for 53% and 46% of its weight at 300 K, each for itself and for any uncalculated orderings that are assigned to it. The drawn pattern is their sum with those weights. Each is a periodic ordering, so disorder within a crystal isn't included. The tables here are for ordering F3-1 alone.
| Space group | a (Å) | b | c | α (°) | β | γ |
| --- | --- | --- | --- | --- | --- | --- |
| P-1 | 10.660 | 10.937 | 12.190 | 93.3 | 108.2 | 107.0 |

Its highest X-ray peaks from 2θ = 3.1° to 70°, simulated for a wavelength of 1.5406 Å and lines 0.12° wide, each given by the reflection that adds the most at its top, and how far the learned potential's own cell would shift that
| h k l | d (Å) | 2θ (°) | Peak's height (highest = 100) | Shift in 2θ (°) |
| --- | --- | --- | --- | --- |
| 0 0 1 | 11.427 | 7.73 | 22 | 0.14 |
| 2 2 −1 | 3.208 | 27.79 | 34 | 0.28 |
| 2 −2 2 | 3.170 | 28.12 | 99 | 0.48 |
| −2 2 3 | 3.123 | 28.56 | 100 | 0.37 |
| 0 0 5 | 2.285 | 39.39 | 33 | 0.72 |
| −4 4 1 | 2.169 | 41.61 | 45 | 0.53 |

Mean square displacements in ordering F3-1 at 300 K, in the learned potential (Å²)
| Sb | Tl | Bi |
| --- | --- | --- |
| 0.0161 | 0.0284 | 0.0177 |

Limits and warnings
Texture, absorption, anomalous scattering and diffuse scattering are left out.
Each ordering is periodic, so lines that come only from its order would be weaker, broader or absent in a disordered sample.
In ordering F3-1 43% of the rms force at 600 K isn't harmonic, so its values at that temperature and above are rough.
In ordering F3-354 49% of the rms force at 600 K isn't harmonic, so its values at that temperature and above are rough.


The expansion behind the warm cell proved to hang on the size of the strains used to find it, so that cell and its lines' angles
  are rough.